# Ordering by a cluster expansion and Monte Carlo: Si3SnGeO9

DFT here is VASP in r²SCAN+rVV10.

## The cells

The lattice of Si3SnGeO9 (F2), in its primitive cell (Å, degrees and fractional coordinates), with the shared sites' fillings Si 0.75, Ge 0.25
P-1; a 4.914, b 8.418, c 11.064, α 68.3, β 86.4, γ 87.9
Sn 0.611 0.704 0.986
Sn 0.389 0.296 0.014
Si/Ge 0.299 0.818 0.312
Si/Ge 0.712 0.299 0.392
Si/Ge 0.701 0.182 0.688
Si/Ge 0.288 0.701 0.608
Si/Ge 0.205 0.957 0.742
Si/Ge 0.775 0.510 0.754
Si/Ge 0.795 0.043 0.258
Si/Ge 0.225 0.490 0.246
O 0.659 0.515 0.895
O 0.284 0.806 0.877
O 0.209 0.715 0.464
O 0.791 0.285 0.536
O 0.877 0.008 0.752
O 0.095 0.564 0.721
O 0.604 0.637 0.632
O 0.376 0.136 0.706
O 0.905 0.436 0.279
O 0.123 0.992 0.248
O 0.396 0.363 0.368
O 0.624 0.864 0.294
O 0.250 0.894 0.617
O 0.744 0.309 0.771
O 0.750 0.106 0.383
O 0.256 0.691 0.229
O 0.341 0.485 0.105
O 0.716 0.194 0.123

The last line of VASP's OSZICAR on the fine mesh, in eV for the primitive cell
F2-1, 28 atoms: 1 F= -.30186971E+03 E0= -.30186971E+03  d E =-.195943E-24
O2, 28 atoms: 1 F= -.30185464E+03 E0= -.30185464E+03  d E =-.951500E-25
O3, 28 atoms: 1 F= -.30184938E+03 E0= -.30184938E+03  d E =-.704659E-19
O4, 28 atoms: 1 F= -.30184873E+03 E0= -.30184873E+03  d E =-.872155E-22
O5, 28 atoms: 1 F= -.30184750E+03 E0= -.30184750E+03  d E =-.152815E-20
O6, 56 atoms: 1 F= -.60369473E+03 E0= -.60369473E+03  d E =-.279454E-21
O7, 28 atoms: 1 F= -.30183685E+03 E0= -.30183685E+03  d E =-.373890E-18
F2-19, 56 atoms: 1 F= -.60366199E+03 E0= -.60366199E+03  d E =-.393895E-16
O9, 28 atoms: 1 F= -.30182842E+03 E0= -.30182842E+03  d E =-.139638E-16
O10, 28 atoms: 1 F= -.30181919E+03 E0= -.30181919E+03  d E =-.755713E-19
O11, 56 atoms: 1 F= -.60362727E+03 E0= -.60362727E+03  d E =-.325196E-12
O12, 28 atoms: 1 F= -.30181215E+03 E0= -.30181215E+03  d E =-.177806E-15
F2-123, 56 atoms: 1 F= -.60361622E+03 E0= -.60361622E+03  d E =-.473244E-11
O14, 28 atoms: 1 F= -.30180294E+03 E0= -.30180294E+03  d E =-.140787E-22
F2-205, 56 atoms: 1 F= -.60360444E+03 E0= -.60360444E+03  d E =-.113630E-26

Orderings in DFT, in meV per atom from the lowest. Those without an earlier name are named O with their rank
| Ordering | Atoms | Space group | Volume (Å³/atom) | Gap in r²SCAN+rVV10 (eV) | DFT | Predicted with it left out |
| --- | --- | --- | --- | --- | --- | --- |
| F2-1 | 28 | P-1 | 14.83 | 3.642 | 0.00 | 0.21 |
| O2 | 28 | P1 | 14.86 | 3.403 | 0.54 | 0.85 |
| O3 | 28 | P1 | 14.92 | 3.381 | 0.73 | 0.49 |
| O4 | 28 | P1 | 14.75 | 3.550 | 0.75 | 0.80 |
| O5 | 28 | P-1 | 14.78 | 3.617 | 0.79 | 1.62 |
| O6 | 56 | P1 | 14.87 | 3.596 | 0.80 | 0.68 |
| O7 | 28 | P1 | 14.81 | 3.607 | 1.17 | 1.16 |
| F2-19 | 56 | P1 | 14.82 | 3.655 | 1.38 | 1.13 |
| O9 | 28 | P1 | 14.88 | 3.435 | 1.47 | 1.92 |
| O10 | 28 | P-1 | 14.75 | 3.631 | 1.80 | 2.26 |
| O11 | 56 | P1 | 14.83 | 3.631 | 2.00 | 1.39 |
| O12 | 28 | P1 | 14.89 | 3.557 | 2.06 | 1.88 |
| F2-123 | 56 | P1 | 14.84 | 3.553 | 2.20 | 1.89 |
| O14 | 28 | P1 | 14.84 | 3.465 | 2.38 | 2.33 |
| F2-205 | 56 | P1 | 14.68 | 3.583 | 2.41 | 1.95 |

## The lowest new orderings as DFT relaxed them

O2: a 4.857, b 8.329, c 11.108, α 68.0, β 86.8, γ 88.2
Sn 0.610 0.707 0.982
Sn 0.413 0.287 0.016
Si 0.322 0.817 0.313
Ge 0.681 0.295 0.394
Si 0.695 0.188 0.688
Si 0.298 0.701 0.608
Si 0.203 0.956 0.736
Si 0.787 0.506 0.755
Si 0.815 0.043 0.265
Ge 0.192 0.496 0.240
O 0.681 0.510 0.895
O 0.280 0.805 0.868
O 0.238 0.709 0.464
O 0.777 0.307 0.539
O 0.878 0.011 0.743
O 0.108 0.556 0.717
O 0.615 0.640 0.637
O 0.376 0.132 0.702
O 0.834 0.468 0.264
O 0.143 0.996 0.257
O 0.326 0.334 0.377
O 0.645 0.867 0.292
O 0.246 0.891 0.614
O 0.743 0.305 0.773
O 0.764 0.091 0.395
O 0.265 0.706 0.225
O 0.327 0.490 0.093
O 0.736 0.201 0.137
Energy 0.54 meV per atom.

O3: a 4.887, b 8.325, c 11.066, α 68.4, β 86.7, γ 88.3
Sn 0.617 0.709 0.988
Sn 0.400 0.297 0.014
Si 0.305 0.813 0.313
Si 0.714 0.302 0.386
Ge 0.679 0.191 0.685
Si 0.299 0.699 0.606
Ge 0.189 0.951 0.741
Si 0.785 0.509 0.757
Si 0.800 0.044 0.261
Si 0.226 0.493 0.244
O 0.672 0.520 0.894
O 0.266 0.797 0.887
O 0.222 0.704 0.465
O 0.794 0.305 0.525
O 0.828 0.983 0.747
O 0.099 0.569 0.720
O 0.608 0.625 0.635
O 0.325 0.159 0.702
O 0.907 0.441 0.273
O 0.122 0.988 0.255
O 0.398 0.363 0.362
O 0.623 0.869 0.296
O 0.274 0.893 0.606
O 0.760 0.304 0.782
O 0.758 0.111 0.382
O 0.261 0.692 0.231
O 0.345 0.488 0.106
O 0.726 0.193 0.127
Energy 0.73 meV per atom.

O4: a 4.862, b 8.300, c 11.062, α 68.0, β 86.4, γ 88.1
Sn 0.604 0.706 0.986
Sn 0.401 0.290 0.014
Si 0.313 0.807 0.311
Si 0.704 0.294 0.390
Si 0.670 0.197 0.685
Ge 0.310 0.707 0.607
Ge 0.179 0.965 0.740
Si 0.800 0.512 0.758
Si 0.806 0.040 0.261
Si 0.218 0.488 0.244
O 0.674 0.512 0.897
O 0.260 0.795 0.878
O 0.230 0.689 0.462
O 0.767 0.289 0.533
O 0.822 0.008 0.751
O 0.129 0.549 0.737
O 0.659 0.659 0.634
O 0.341 0.164 0.707
O 0.895 0.439 0.279
O 0.131 0.985 0.255
O 0.387 0.354 0.363
O 0.632 0.863 0.294
O 0.240 0.919 0.597
O 0.745 0.318 0.763
O 0.757 0.105 0.383
O 0.264 0.689 0.227
O 0.330 0.482 0.105
O 0.733 0.191 0.127
Energy 0.75 meV per atom.

O5: a 4.837, b 8.297, c 11.103, α 68.5, β 86.8, γ 88.2
Sn 0.594 0.712 0.984
Sn 0.406 0.289 0.015
Si 0.319 0.823 0.311
Si 0.682 0.301 0.397
Si 0.681 0.178 0.688
Si 0.318 0.700 0.603
Si 0.189 0.949 0.736
Ge 0.805 0.505 0.753
Si 0.811 0.053 0.263
Ge 0.195 0.496 0.246
O 0.680 0.513 0.901
O 0.262 0.799 0.869
O 0.239 0.707 0.461
O 0.761 0.294 0.538
O 0.860 0.999 0.739
O 0.158 0.542 0.717
O 0.646 0.656 0.620
O 0.358 0.127 0.705
O 0.842 0.459 0.282
O 0.141 0.002 0.260
O 0.354 0.345 0.379
O 0.642 0.874 0.294
O 0.245 0.886 0.614
O 0.740 0.289 0.777
O 0.755 0.116 0.386
O 0.260 0.712 0.222
O 0.320 0.489 0.098
O 0.738 0.202 0.131
Energy 0.79 meV per atom.

O7: a 4.871, b 8.323, c 11.060, α 68.0, β 86.4, γ 88.1
Sn 0.612 0.707 0.989
Sn 0.407 0.293 0.015
Si 0.318 0.808 0.311
Ge 0.696 0.289 0.390
Si 0.681 0.198 0.688
Si 0.302 0.710 0.606
Ge 0.190 0.962 0.741
Si 0.790 0.516 0.755
Si 0.812 0.035 0.259
Si 0.208 0.486 0.243
O 0.679 0.516 0.896
O 0.265 0.797 0.884
O 0.238 0.710 0.465
O 0.778 0.301 0.536
O 0.835 0.010 0.749
O 0.109 0.571 0.720
O 0.617 0.648 0.637
O 0.354 0.161 0.706
O 0.879 0.451 0.263
O 0.136 0.984 0.248
O 0.347 0.339 0.366
O 0.638 0.860 0.287
O 0.253 0.904 0.605
O 0.754 0.317 0.768
O 0.767 0.083 0.390
O 0.265 0.680 0.236
O 0.337 0.485 0.105
O 0.732 0.195 0.132
Energy 1.17 meV per atom.

O9: a 4.859, b 8.317, c 11.114, α 68.3, β 86.7, γ 88.2
Sn 0.599 0.718 0.985
Sn 0.397 0.300 0.016
Si 0.307 0.818 0.313
Si 0.705 0.305 0.387
Ge 0.673 0.179 0.686
Si 0.316 0.699 0.604
Si 0.181 0.945 0.738
Ge 0.803 0.507 0.756
Si 0.800 0.049 0.262
Si 0.216 0.499 0.244
O 0.679 0.520 0.903
O 0.265 0.802 0.872
O 0.230 0.708 0.464
O 0.779 0.305 0.528
O 0.846 0.978 0.744
O 0.154 0.543 0.720
O 0.642 0.649 0.620
O 0.322 0.134 0.702
O 0.895 0.447 0.276
O 0.125 0.994 0.257
O 0.387 0.366 0.362
O 0.627 0.872 0.294
O 0.252 0.884 0.616
O 0.738 0.288 0.789
O 0.751 0.114 0.384
O 0.254 0.698 0.231
O 0.331 0.495 0.105
O 0.725 0.199 0.130
Energy 1.47 meV per atom.

O10: a 4.852, b 8.322, c 11.079, α 67.6, β 86.8, γ 88.1
Sn 0.602 0.709 0.984
Sn 0.398 0.292 0.015
Si 0.313 0.807 0.310
Ge 0.693 0.292 0.389
Si 0.686 0.194 0.689
Ge 0.307 0.709 0.610
Si 0.194 0.965 0.736
Si 0.798 0.510 0.760
Si 0.806 0.036 0.263
Si 0.202 0.491 0.239
O 0.676 0.511 0.899
O 0.276 0.806 0.864
O 0.228 0.697 0.462
O 0.772 0.304 0.537
O 0.868 0.016 0.748
O 0.127 0.545 0.737
O 0.656 0.658 0.637
O 0.365 0.142 0.708
O 0.873 0.456 0.262
O 0.132 0.985 0.251
O 0.344 0.343 0.362
O 0.635 0.860 0.291
O 0.237 0.916 0.607
O 0.738 0.314 0.770
O 0.763 0.085 0.393
O 0.262 0.687 0.229
O 0.324 0.490 0.100
O 0.724 0.195 0.135
Energy 1.80 meV per atom.

O12: a 4.878, b 8.320, c 11.075, α 68.3, β 86.5, γ 88.2
Sn 0.606 0.713 0.984
Sn 0.392 0.300 0.012
Si 0.318 0.809 0.315
Si 0.707 0.303 0.389
Ge 0.681 0.187 0.686
Si 0.294 0.700 0.609
Si 0.189 0.952 0.739
Si 0.780 0.510 0.756
Ge 0.810 0.044 0.260
Si 0.218 0.493 0.243
O 0.666 0.523 0.892
O 0.273 0.810 0.874
O 0.222 0.710 0.466
O 0.783 0.312 0.526
O 0.856 0.989 0.746
O 0.099 0.560 0.720
O 0.607 0.632 0.635
O 0.333 0.140 0.702
O 0.900 0.437 0.273
O 0.165 0.996 0.253
O 0.391 0.362 0.360
O 0.646 0.845 0.298
O 0.256 0.888 0.618
O 0.741 0.305 0.783
O 0.752 0.106 0.395
O 0.248 0.691 0.234
O 0.334 0.493 0.103
O 0.735 0.206 0.117
Energy 2.06 meV per atom.

O14: a 4.863, b 8.322, c 11.098, α 67.8, β 86.9, γ 88.2
Sn 0.597 0.703 0.982
Sn 0.385 0.287 0.016
Ge 0.315 0.812 0.313
Si 0.700 0.302 0.390
Si 0.686 0.190 0.685
Ge 0.302 0.699 0.615
Si 0.192 0.961 0.734
Si 0.792 0.504 0.762
Si 0.807 0.049 0.263
Si 0.212 0.494 0.240
O 0.665 0.504 0.899
O 0.275 0.803 0.862
O 0.214 0.678 0.471
O 0.769 0.294 0.533
O 0.867 0.013 0.746
O 0.121 0.539 0.742
O 0.652 0.654 0.639
O 0.365 0.137 0.704
O 0.892 0.444 0.278
O 0.140 0.012 0.255
O 0.385 0.368 0.361
O 0.664 0.860 0.300
O 0.230 0.909 0.606
O 0.734 0.312 0.765
O 0.744 0.112 0.384
O 0.254 0.699 0.213
O 0.319 0.483 0.102
O 0.720 0.193 0.129
Energy 2.38 meV per atom.

## Every temperature

Canonical Monte Carlo (mchammer), cooling 16 boxes of 12×4×4 cells with 1536 shared sites, for about 132 kept sweeps at each temperature. Energies are from the lowest ordering in DFT, and ± is the standard error over the boxes. Vibrations are left out. The random limit has 1.93 meV per atom (± 0.22 over refits, in its height over the lowest ordering's fitted energy), and an entropy of 0.1607 k per atom, from which the rest is integrated. Its error grows on cooling, and can take it below zero
| T (K) | Energy (meV/atom) | Heat capacity (k per shared site) | Entropy (k/atom) | Free energy (meV/atom) |
| --- | --- | --- | --- | --- |
| 40000 | 1.93 ± 0.00 | 0.000 ± 0.000 | 0.1607 | −551.88 |
| 16000 | 1.92 ± 0.00 | 0.000 ± 0.000 | 0.1607 | −219.60 |
| 9000 | 1.90 ± 0.00 | 0.000 ± 0.000 | 0.1606 | −122.69 |
| 6000 | 1.88 ± 0.00 | 0.000 ± 0.000 | 0.1606 | −81.16 |
| 4000 | 1.86 ± 0.00 | 0.001 ± 0.000 | 0.1606 | −53.48 |
| 3000 | 1.84 ± 0.00 | 0.001 ± 0.000 | 0.1605 | −39.65 |
| 2400 | 1.81 ± 0.00 | 0.002 ± 0.000 | 0.1604 | −31.36 |
| 2000 | 1.79 ± 0.00 | 0.003 ± 0.000 | 0.1602 | −25.83 |
| 1700 | 1.76 ± 0.00 | 0.004 ± 0.000 | 0.1601 | −21.69 |
| 1450 | 1.73 ± 0.00 | 0.005 ± 0.000 | 0.1598 | −18.24 |
| 1200 | 1.69 ± 0.00 | 0.008 ± 0.000 | 0.1595 | −14.80 |
| 1050 | 1.66 ± 0.00 | 0.010 ± 0.000 | 0.1591 | −12.74 |
| 900 | 1.61 ± 0.00 | 0.014 ± 0.000 | 0.1586 | −10.69 |
| 780 | 1.57 ± 0.00 | 0.018 ± 0.000 | 0.1580 | −9.05 |
| 680 | 1.52 ± 0.00 | 0.025 ± 0.001 | 0.1572 | −7.69 |
| 600 | 1.46 ± 0.00 | 0.032 ± 0.001 | 0.1561 | −6.61 |
| 520 | 1.39 ± 0.00 | 0.039 ± 0.002 | 0.1547 | −5.54 |
| 450 | 1.31 ± 0.00 | 0.054 ± 0.001 | 0.1527 | −4.61 |
| 390 | 1.22 ± 0.00 | 0.071 ± 0.003 | 0.1502 | −3.83 |
| 340 | 1.11 ± 0.00 | 0.100 ± 0.004 | 0.1468 | −3.19 |
| 300 | 0.99 ± 0.00 | 0.146 ± 0.005 | 0.1425 | −2.69 |
| 271 | 0.86 ± 0.00 | 0.229 ± 0.006 | 0.1373 | −2.34 |
| 260 | 0.79 ± 0.00 | 0.292 ± 0.007 | 0.1341 | −2.21 |
| 250 | 0.71 ± 0.00 | 0.353 ± 0.010 | 0.1305 | −2.10 |
| 240 | 0.61 ± 0.00 | 0.474 ± 0.017 | 0.1258 | −1.99 |
| 225 | 0.40 ± 0.00 | 0.631 ± 0.025 | 0.1152 | −1.83 |
| 219 | 0.29 ± 0.00 | 0.698 ± 0.020 | 0.1097 | −1.77 |
| 209 | 0.10 ± 0.01 | 0.702 ± 0.025 | 0.0993 | −1.68 |
| 195 | −0.14 ± 0.01 | 0.678 ± 0.018 | 0.0855 | −1.57 |
| 188 | −0.25 ± 0.01 | 0.648 ± 0.028 | 0.0784 | −1.52 |
| 177 | −0.41 ± 0.01 | 0.540 ± 0.027 | 0.0682 | −1.45 |
| 170 | −0.51 ± 0.01 | 0.479 ± 0.029 | 0.0617 | −1.41 |
| 145 | −0.75 ± 0.01 | 0.317 ± 0.011 | 0.0440 | −1.30 |
| 125 | −0.89 ± 0.01 | 0.188 ± 0.012 | 0.0321 | −1.23 |
| 105 | −0.98 ± 0.01 | 0.112 ± 0.007 | 0.0229 | −1.18 |
| 90 | −1.02 ± 0.01 | 0.094 ± 0.011 | 0.0179 | −1.16 |
| 75 | −1.05 ± 0.01 | 0.046 ± 0.003 | 0.0138 | −1.14 |
| 62 | −1.06 ± 0.01 | 0.029 ± 0.003 | 0.0114 | −1.12 |
| 50 | −1.07 ± 0.01 | 0.020 ± 0.002 | 0.0092 | −1.11 |
| 40 | −1.08 ± 0.00 | 0.015 ± 0.001 | 0.0077 | −1.10 |

Order of Si/Ge in those boxes. α is the Warren–Cowley parameter of a shell, with its number of neighbours: negative where unlike neighbours are commoner than by chance. The strongest wave's share of the occupations' variance, and the correlation beyond a quarter of the box along each axis (a root mean square), are near 0 without long-range order. Both leave out the order that comes from each element's preference for kinds of site, which the next table has, so they are also 0 in a crystal that is fully ordered in that way
| T (K) | α at 3.02 Å (0.5) | α at 3.03 Å (0.5) | α at 3.03 Å (0.5) | α at 3.04 Å (0.5) | α at 3.06 Å (0.5) | Strongest wave | Far along a | Far along b | Far along c |
| --- | --- | --- | --- | --- | --- | --- | --- | --- | --- |
| 40000 | −0.002 | 0.003 | 0.001 | −0.005 | 0.002 | 0.022 | 0.03 | 0.03 | 0.03 |
| 16000 | 0.000 | 0.005 | −0.001 | −0.003 | −0.002 | 0.022 | 0.03 | 0.03 | 0.03 |
| 9000 | 0.005 | 0.001 | 0.016 | −0.005 | 0.012 | 0.022 | 0.03 | 0.03 | 0.03 |
| 6000 | 0.009 | 0.011 | 0.007 | −0.010 | 0.016 | 0.022 | 0.03 | 0.03 | 0.03 |
| 4000 | 0.012 | 0.019 | 0.011 | −0.005 | 0.026 | 0.022 | 0.03 | 0.03 | 0.03 |
| 3000 | 0.018 | 0.024 | 0.011 | −0.012 | 0.035 | 0.022 | 0.03 | 0.03 | 0.03 |
| 2400 | 0.017 | 0.024 | 0.015 | −0.014 | 0.049 | 0.022 | 0.03 | 0.03 | 0.03 |
| 2000 | 0.019 | 0.027 | 0.020 | −0.021 | 0.063 | 0.022 | 0.03 | 0.03 | 0.03 |
| 1700 | 0.020 | 0.039 | 0.022 | −0.026 | 0.065 | 0.022 | 0.03 | 0.03 | 0.03 |
| 1450 | 0.025 | 0.050 | 0.033 | −0.027 | 0.078 | 0.022 | 0.03 | 0.03 | 0.03 |
| 1200 | 0.031 | 0.062 | 0.027 | −0.038 | 0.098 | 0.022 | 0.03 | 0.03 | 0.03 |
| 1050 | 0.034 | 0.070 | 0.037 | −0.038 | 0.107 | 0.022 | 0.03 | 0.03 | 0.03 |
| 900 | 0.028 | 0.081 | 0.031 | −0.049 | 0.126 | 0.022 | 0.03 | 0.03 | 0.03 |
| 780 | 0.039 | 0.096 | 0.041 | −0.046 | 0.136 | 0.022 | 0.03 | 0.03 | 0.03 |
| 680 | 0.051 | 0.104 | 0.047 | −0.047 | 0.164 | 0.023 | 0.03 | 0.03 | 0.03 |
| 600 | 0.053 | 0.124 | 0.046 | −0.060 | 0.188 | 0.023 | 0.03 | 0.03 | 0.03 |
| 520 | 0.051 | 0.148 | 0.046 | −0.064 | 0.209 | 0.023 | 0.03 | 0.03 | 0.03 |
| 450 | 0.044 | 0.185 | 0.046 | −0.072 | 0.239 | 0.023 | 0.03 | 0.03 | 0.03 |
| 390 | 0.059 | 0.217 | 0.057 | −0.076 | 0.268 | 0.024 | 0.03 | 0.03 | 0.03 |
| 340 | 0.072 | 0.254 | 0.066 | −0.077 | 0.299 | 0.026 | 0.03 | 0.03 | 0.03 |
| 300 | 0.084 | 0.303 | 0.077 | −0.079 | 0.341 | 0.028 | 0.03 | 0.03 | 0.03 |
| 271 | 0.105 | 0.354 | 0.099 | −0.063 | 0.383 | 0.032 | 0.03 | 0.03 | 0.04 |
| 260 | 0.123 | 0.381 | 0.117 | −0.055 | 0.403 | 0.037 | 0.04 | 0.04 | 0.04 |
| 250 | 0.143 | 0.408 | 0.138 | −0.039 | 0.430 | 0.042 | 0.04 | 0.04 | 0.05 |
| 240 | 0.167 | 0.444 | 0.160 | −0.022 | 0.458 | 0.050 | 0.05 | 0.05 | 0.06 |
| 225 | 0.227 | 0.513 | 0.219 | 0.023 | 0.518 | 0.076 | 0.07 | 0.07 | 0.11 |
| 219 | 0.257 | 0.547 | 0.250 | 0.044 | 0.547 | 0.095 | 0.08 | 0.08 | 0.15 |
| 209 | 0.310 | 0.610 | 0.304 | 0.079 | 0.602 | 0.135 | 0.12 | 0.10 | 0.25 |
| 195 | 0.380 | 0.689 | 0.374 | 0.113 | 0.671 | 0.192 | 0.18 | 0.13 | 0.35 |
| 188 | 0.416 | 0.727 | 0.410 | 0.140 | 0.707 | 0.215 | 0.20 | 0.14 | 0.42 |
| 177 | 0.469 | 0.779 | 0.463 | 0.165 | 0.757 | 0.256 | 0.25 | 0.17 | 0.51 |
| 170 | 0.504 | 0.808 | 0.498 | 0.176 | 0.785 | 0.283 | 0.29 | 0.19 | 0.56 |
| 145 | 0.597 | 0.879 | 0.590 | 0.234 | 0.867 | 0.332 | 0.34 | 0.22 | 0.67 |
| 125 | 0.659 | 0.920 | 0.654 | 0.256 | 0.916 | 0.363 | 0.39 | 0.25 | 0.75 |
| 105 | 0.711 | 0.945 | 0.705 | 0.264 | 0.951 | 0.384 | 0.42 | 0.26 | 0.80 |
| 90 | 0.733 | 0.952 | 0.725 | 0.272 | 0.968 | 0.394 | 0.43 | 0.27 | 0.83 |
| 75 | 0.744 | 0.953 | 0.734 | 0.286 | 0.979 | 0.404 | 0.44 | 0.28 | 0.85 |
| 62 | 0.736 | 0.954 | 0.728 | 0.306 | 0.986 | 0.406 | 0.45 | 0.28 | 0.85 |
| 50 | 0.736 | 0.961 | 0.727 | 0.311 | 0.991 | 0.408 | 0.45 | 0.28 | 0.86 |
| 40 | 0.737 | 0.967 | 0.733 | 0.301 | 0.995 | 0.413 | 0.45 | 0.28 | 0.87 |

The three sizes side by side, as 4×4×2 / 6×4×4 / 12×4×4 cells, with about 2206 / 386 / 132 kept sweeps at each temperature. A larger box whose energy stays above a smaller one's may have fallen out of equilibrium, and its entropy is then too high
| T (K) | Energy (meV/atom) | Heat capacity (k per shared site) | Strongest wave of Si/Ge |
| --- | --- | --- | --- |
| 40000 | 1.94 / 1.93 / 1.93 | 0.00 / 0.00 / 0.00 | 0.10 / 0.04 / 0.02 |
| 16000 | 1.93 / 1.92 / 1.92 | 0.00 / 0.00 / 0.00 | 0.10 / 0.04 / 0.02 |
| 9000 | 1.92 / 1.91 / 1.90 | 0.00 / 0.00 / 0.00 | 0.10 / 0.04 / 0.02 |
| 6000 | 1.89 / 1.89 / 1.88 | 0.00 / 0.00 / 0.00 | 0.10 / 0.04 / 0.02 |
| 4000 | 1.87 / 1.86 / 1.86 | 0.00 / 0.00 / 0.00 | 0.10 / 0.04 / 0.02 |
| 3000 | 1.85 / 1.84 / 1.84 | 0.00 / 0.00 / 0.00 | 0.10 / 0.04 / 0.02 |
| 2400 | 1.82 / 1.81 / 1.81 | 0.00 / 0.00 / 0.00 | 0.10 / 0.04 / 0.02 |
| 2000 | 1.80 / 1.79 / 1.79 | 0.00 / 0.00 / 0.00 | 0.10 / 0.04 / 0.02 |
| 1700 | 1.78 / 1.76 / 1.76 | 0.00 / 0.00 / 0.00 | 0.10 / 0.04 / 0.02 |
| 1450 | 1.75 / 1.73 / 1.73 | 0.01 / 0.01 / 0.01 | 0.10 / 0.04 / 0.02 |
| 1200 | 1.71 / 1.69 / 1.69 | 0.01 / 0.01 / 0.01 | 0.10 / 0.04 / 0.02 |
| 1050 | 1.67 / 1.66 / 1.66 | 0.01 / 0.01 / 0.01 | 0.10 / 0.04 / 0.02 |
| 900 | 1.62 / 1.62 / 1.61 | 0.01 / 0.01 / 0.01 | 0.10 / 0.04 / 0.02 |
| 780 | 1.58 / 1.57 / 1.57 | 0.02 / 0.02 / 0.02 | 0.10 / 0.04 / 0.02 |
| 680 | 1.53 / 1.52 / 1.52 | 0.02 / 0.02 / 0.02 | 0.10 / 0.04 / 0.02 |
| 600 | 1.48 / 1.46 / 1.46 | 0.03 / 0.03 / 0.03 | 0.10 / 0.04 / 0.02 |
| 520 | 1.41 / 1.40 / 1.39 | 0.04 / 0.04 / 0.04 | 0.11 / 0.04 / 0.02 |
| 450 | 1.33 / 1.31 / 1.31 | 0.05 / 0.05 / 0.05 | 0.11 / 0.04 / 0.02 |
| 390 | 1.24 / 1.23 / 1.22 | 0.07 / 0.07 / 0.07 | 0.11 / 0.04 / 0.02 |
| 340 | 1.14 / 1.12 / 1.11 | 0.10 / 0.10 / 0.10 | 0.11 / 0.05 / 0.03 |
| 300 | 1.03 / 1.00 / 0.99 | 0.14 / 0.14 / 0.15 | 0.12 / 0.05 / 0.03 |
| 271 | 0.91 / 0.88 / 0.86 | 0.22 / 0.22 / 0.23 | 0.13 / 0.06 / 0.03 |
| 260 | 0.83 / 0.81 / 0.79 | 0.29 / 0.28 / 0.29 | 0.14 / 0.06 / 0.04 |
| 250 | 0.76 / 0.74 / 0.71 | 0.38 / 0.35 / 0.35 | 0.15 / 0.07 / 0.04 |
| 240 | 0.66 / 0.63 / 0.61 | 0.50 / 0.49 / 0.47 | 0.16 / 0.08 / 0.05 |
| 225 | 0.42 / 0.40 / 0.40 | 0.79 / 0.72 / 0.63 | 0.21 / 0.11 / 0.08 |
| 219 | 0.31 / 0.29 / 0.29 | 0.90 / 0.74 / 0.70 | 0.24 / 0.14 / 0.09 |
| 209 | 0.06 / 0.12 / 0.10 | 0.88 / 0.74 / 0.70 | 0.30 / 0.17 / 0.14 |
| 195 | −0.22 / −0.13 / −0.14 | 0.72 / 0.72 / 0.68 | 0.39 / 0.23 / 0.19 |
| 188 | −0.33 / −0.26 / −0.25 | 0.65 / 0.70 / 0.65 | 0.42 / 0.27 / 0.22 |
| 177 | −0.50 / −0.45 / −0.41 | 0.51 / 0.54 / 0.54 | 0.47 / 0.37 / 0.26 |
| 170 | −0.59 / −0.54 / −0.51 | 0.47 / 0.50 / 0.48 | 0.50 / 0.37 / 0.28 |
| 145 | −0.82 / −0.78 / −0.75 | 0.32 / 0.32 / 0.32 | 0.56 / 0.45 / 0.33 |
| 125 | −0.96 / −0.94 / −0.89 | 0.23 / 0.21 / 0.19 | 0.60 / 0.52 / 0.36 |
| 105 | −1.05 / −1.03 / −0.98 | 0.17 / 0.17 / 0.11 | 0.63 / 0.55 / 0.38 |
| 90 | −1.12 / −1.09 / −1.02 | 0.11 / 0.12 / 0.09 | 0.65 / 0.57 / 0.39 |
| 75 | −1.15 / −1.13 / −1.05 | 0.04 / 0.06 / 0.05 | 0.66 / 0.59 / 0.40 |
| 62 | −1.15 / −1.15 / −1.06 | 0.02 / 0.01 / 0.03 | 0.67 / 0.60 / 0.41 |
| 50 | −1.15 / −1.16 / −1.07 | 0.00 / 0.00 / 0.02 | 0.67 / 0.60 / 0.41 |
| 40 | −1.15 / −1.16 / −1.08 | 0.00 / 0.00 / 0.02 | 0.67 / 0.60 / 0.41 |
